# Charges and bonding: Li4Fe2SnBr14, polymorph F3

The nominal charges in Li4Fe2SnBr14 are Li +1, Fe +3, Sn +4 and Br -1.

Charges and bonding of Li4Fe2SnBr14 in polymorph F3
Structure: S18 (C2/m), 21 atoms, standing for 100% of the weight at 300 K
That share includes any other orderings that were assigned to it
Spins: parallel, the lowest order found in this cell; U − J: Fe 2.2 eV, as calculated in VASP for this composition, chosen within the range tried to match HSE06's moment
Method: Bader basins of the density in r²SCAN+U with rVV10, by critic2

Bader charges (e) and basin volumes (Å³), as each element's mean (± is the change with lighter settings and to HSE06, and at least 0.01)
Li: +0.91 ± 0.01, nominal charge +1, volume 3.8
Fe: +1.49 ± 0.01, nominal charge +3, volume 10.3
Sn: +1.78 ± 0.01, nominal charge +4, volume 14.6
Br: -0.60 ± 0.01, nominal charge -1, volume 35.3, sites from -0.62 to -0.58
Nominal charges are assumed with the formula, for every polymorph alike, and need not be this structure's oxidation states

Hirshfeld charges (e), as each element's mean
Li +0.08, Fe +0.36, Sn +0.45, Br -0.11

Least density on the line between neighbours (e/Å³), as a mean, with their mean distance and the ELF there
Sn–Br: 0.42 at 2.63 Å, ELF 0.40
Fe–Br: 0.37 at 2.56 Å, ELF 0.36
Li–Br: 0.07 at 2.70 Å, ELF 0.02

Range of the smooth density's electrostatic energy at the nuclei, among each element's sites (eV; not core levels: no exchange, correlation or one-centre terms)
Li 0.15, Fe 0.00, Sn 0.00, Br 0.36

Moments of 0.1 μB or more, in spheres (radii Fe 1.11 Å, Br 1.11 Å; the spin outside is missed, so projected moments can be larger)
Fe +4.03, +4.03; Br +0.16, +0.16, +0.13, +0.13, +0.13, +0.13, +0.16, +0.16

Wall time and hardware
r²SCAN+rVV10+U, self-consistent (for the charges), in VASP at 600 eV, 21 atoms of S18 (C2/m), 17 k-points, 105 bands: 532 s on 60 CPU cores (Intel(R) Xeon(R) Processor)
r²SCAN+rVV10+U, ELF of converged orbitals (for the charges), in VASP at 600 eV, 21 atoms of S18 (C2/m), 17 k-points, 120 bands: 14 s on 60 CPU cores (Intel(R) Xeon(R) Processor)
Bader basins in critic2, 21 atoms of S18 (C2/m), grid 120×120×240: 10.6 s with 16 CPU threads (Intel(R) Xeon(R) Processor)
Hirshfeld charges in critic2, 21 atoms of S18 (C2/m), grid 120×120×240: 20.5 s with 16 CPU threads (Intel(R) Xeon(R) Processor)
